# Optical properties: CrGaPRu3O9, polymorph S32

The nominal charges in CrGaPRu3O9 are Cr +3, Ga +3, P +3, Ru +3 and O -2.

Optical properties of CrGaPRu3O9 in polymorph S32
Structure: S32 (P-1), 30 atoms
Spins at the start: parallel, as relaxed; U − J: Cr 2.3 eV, Ru 1.2 eV, as calculated in VASP for this composition (for Cr chosen within the range tried to match HSE06's moment; for Ru chosen within the range tried to match half of HSE06's gap)
Moments at the end in S32 (P-1), which didn't keep to the start (μB; no other start was run): Cr +2.35, +2.35; Ru -0.56, -0.56
Method: independent electrons in r²SCAN+rVV10+U, shifted by 0.86 eV to HSE06's gap
Left out: excitons, local fields (not in the ±; a field response has them), transitions that need a phonon, spin–orbit coupling in the spectrum, bands over 23 eV up, transitions within an open shell
Not converged: absorption just above the edge, and so its onset and a film's efficiency
Not in the ±: the run with spin–orbit coupling ended with another net spin moment than the run without it (8.0 μB against 4.0), so the gap's change includes a change of the spins, and is unreliable


VASP, diagonal of the static dielectric tensor before the shift (principal values and birefringence use the whole tensor)
     E(ev)        X           Y           Z
    0.000000   13.343683    7.537791    7.601368
mean from a separate sum over the same dipoles, which the values below use: 9.48

VASP, HSE06's levels at the band edges (eV)
 spin component 1
 k-point     6 :       0.3333    0.0000    0.5000
  band No.  band energies     occupation
    135       7.1896      1.00000
    136       7.5950      1.00000
    137       9.1951      0.00000
    138       9.2408      0.00000
 spin component 1
 k-point    10 :       0.5000   -0.5000    0.0000
  band No.  band energies     occupation
    135       7.2141      1.00000
    136       7.4123      1.00000
    137       9.0119      0.00000
    138       9.2004      0.00000

Direct transitions in r²SCAN+rVV10+U, with oscillator strengths f along x, y, z
lowest: 0.689 eV at (0.5, -0.25, 0.333) in spin 1, (Ru d 74% and O p 22%) → (Ru d 74% and O p 22%), f = 0.0013, 0.0204, 0.0007
lowest with f ≥ 0.05: 0.797 eV at (0.4, 0, 0.333) in spin 2, (Ru d 75% and O p 22%) → (Ru d 76% and O p 22%), f = 0.0630, 0.0009, 0.0016

First and highest prominent peaks of the mean ε₂ below 12 eV
1.76 eV: 4.08, Ru d → Ru d 60% and O p → Ru d 17%
3.50 eV: 5.77, Ru d → Ru d 49% and O p → Ru d 16%
7.50 eV: 7.40, O p → Ru d 37% and O p → O p 13%

Gap within each spin, in r²SCAN+U and in HSE06, both at 500 eV on a 3×2×2 mesh plus the band edges' points, with no rVV10 (eV)
spin 1: 0.57, 1.42
spin 2: 0.66, 1.49

Highest prominent peak of the loss function below 24 eV
14.0 eV: 0.45
at the end of that range it is higher, 0.68, so that peak isn't the main loss
the last 2 eV aren't reliable (no local fields, and the bands are running out)

Colour of daylight after 10 µm (CIELAB)
after the shift: L* 0, a* 0, b* 0
with no shift: L* 0, a* 0, b* 0

Values (± is the change between k-meshes, and at least the last digit)
Gap in r²SCAN+rVV10+U (eV): 0.56
Gap in HSE06 (eV): 1.42 ± 0.01
Least direct gap after the shift (eV): 1.55 ± 0.01
Gap in HSE06 with r²SCAN+U's spin–orbit change (eV): 1.36 ± 0.01
Mean electronic permittivity after the shift: 7.59 ± 0.07
Most that the missing bands could add to it, by the sum rule: 1.19
Mean permittivity with no shift: 9.48
Mean index at 1064 nm: 2.903 ± 0.015
Birefringence at 1064 nm without local fields: 0.993 ± 0.040
Energy at which absorption first reaches 1 per µm (eV): 1.55 ± 0.02
Absorption 0.5 eV above the least direct gap (1/µm): 12.5 ± 1.8
Ideal solar efficiency of a 500 nm film (%): 28.0 ± 0.2
Solar limit of a perfect absorber with the same gap (%): 33.2 ± 0.2





Wall time and hardware
r²SCAN+rVV10+U, self-consistent (for the spectrum), in VASP at 600 eV, 30 atoms of S32 (P-1), 14 k-points, 166 bands: 996 s on 16 CPU cores (AMD EPYC)
r²SCAN+rVV10+U, dielectric function at the held density (for the spectrum), in VASP at 600 eV, 30 atoms of S32 (P-1), 10 k-points, 240 bands: 361 s on 16 CPU cores (AMD EPYC)
r²SCAN+rVV10+U, dielectric function at the held density (for the spectrum), in VASP at 600 eV, 30 atoms of S32 (P-1), 26 k-points, 240 bands: 945 s on 16 CPU cores (AMD EPYC)
r²SCAN+rVV10+U, dipoles at single k-points at the held density (for the spectrum), in VASP at 600 eV, 30 atoms of S32 (P-1), 4 k-points, 176 bands: 165 s on 16 CPU cores (AMD EPYC)
r²SCAN+U, self-consistent (for HSE06's gap), in VASP at 500 eV, 30 atoms of S32 (P-1), 8 k-points, 166 bands: 557 s on 16 CPU cores (AMD EPYC)
r²SCAN+U, continued with the band edges' points (for HSE06's gap), in VASP at 500 eV, 30 atoms of S32 (P-1), 10 k-points, 166 bands: 312 s on 16 CPU cores (AMD EPYC)
HSE06, self-consistent from converged r²SCAN+U orbitals (for HSE06's gap), in VASP at 500 eV, 30 atoms of S32 (P-1), 10 k-points, 152 bands: 7657 s on 16 CPU cores (AMD EPYC)
r²SCAN+U, self-consistent (for the error bar of HSE06's gap), in VASP at 500 eV, 30 atoms of S32 (P-1), 4 k-points, 165 bands: 175 s on 16 CPU cores (Intel(R) Xeon(R) Processor)
r²SCAN+U, continued with the band edges' points (for the error bar of HSE06's gap), in VASP at 500 eV, 30 atoms of S32 (P-1), 5 k-points, 168 bands: 121 s on 16 CPU cores (Intel(R) Xeon(R) Processor)
HSE06, self-consistent from converged r²SCAN+U orbitals (for the error bar of HSE06's gap), in VASP at 500 eV, 30 atoms of S32 (P-1), 5 k-points, 160 bands: 1188 s on 16 CPU cores (Intel(R) Xeon(R) Processor)
r²SCAN+U, self-consistent (for the spin–orbit change), in VASP at 500 eV, 30 atoms of S32 (P-1), 8 k-points, 166 bands: 456 s on 16 CPU cores (Intel(R) Xeon(R) Processor @ 2.80GHz)
r²SCAN+U, continued with the band edges' points (for the spin–orbit change), in VASP at 500 eV, 30 atoms of S32 (P-1), 10 k-points, 166 bands: 245 s on 16 CPU cores (Intel(R) Xeon(R) Processor @ 2.80GHz)
Rough PBE+U steps, only to start the orbitals of spinors (for the spin–orbit change; the 2 starts that it took to settle the electrons), in VASP at 500 eV, 30 atoms of S32 (P-1), 12 k-points, 330 bands: 854 s on 16 CPU cores (Intel(R) Xeon(R) Processor @ 2.80GHz)
r²SCAN+U with spin–orbit coupling, self-consistent (for the spin–orbit change; the 2 passes that it took to settle the electrons), in VASP at 500 eV, 30 atoms of S32 (P-1), 12 k-points, 330 bands: 11129 s on 16 CPU cores (Intel(R) Xeon(R) Processor @ 2.80GHz)
r²SCAN+U with spin–orbit coupling, continued with the band edges' points (for the spin–orbit change), in VASP at 500 eV, 30 atoms of S32 (P-1), 14 k-points, 330 bands: 949 s on 16 CPU cores (Intel(R) Xeon(R) Processor @ 2.80GHz)

Further known sources of error: the limited number of empty bands; the electrons' incomplete convergence.
